# Phonons of S1 in DFT: Ba5VSe4N2

Calculated with VASP (r²SCAN+rVV10) and phonopy.

## The displacements

| Run | Atom | Displacement (Å) | Energy above the undisplaced cell (meV) | Restoring force over displacement (eV/Å²) | Electronic steps |
| --- | --- | --- | --- | --- | --- |
| 1 | N 1 | 0.0144 0.0139 −0.0000 | 1.01 | 4.806 | 28 |
| 2 | N 1 | −0.0144 0.0139 0.0000 | 0.94 | 5.476 | 28 |
| 3 | N 1 | −0.0010 0.0000 0.0200 | 4.85 | 21.445 | 28 |
| 4 | N 3 | 0.0144 0.0139 −0.0000 | 2.40 | 13.984 | 28 |
| 5 | N 3 | −0.0144 0.0139 0.0000 | 0.85 | 4.556 | 28 |
| 6 | N 3 | −0.0010 0.0000 0.0200 | 1.34 | 6.376 | 28 |
| 7 | V 9 | 0.0144 0.0139 −0.0000 | 4.10 | 19.650 | 28 |
| 8 | V 9 | −0.0144 0.0139 0.0000 | 5.14 | 22.588 | 28 |
| 9 | V 9 | −0.0010 0.0000 0.0200 | 6.38 | 32.030 | 28 |
| 10 | Se 13 | 0.0144 0.0139 −0.0000 | 0.99 | 3.886 | 28 |
| 11 | Se 13 | −0.0144 0.0139 0.0000 | 0.72 | 3.896 | 28 |
| 12 | Se 13 | −0.0010 0.0000 0.0200 | 0.78 | 3.448 | 28 |
| 13 | Se 15 | 0.0144 0.0139 −0.0000 | 1.45 | 5.688 | 28 |
| 14 | Se 15 | −0.0144 0.0139 0.0000 | 0.80 | 5.593 | 28 |
| 15 | Se 15 | −0.0010 0.0000 0.0200 | 0.83 | 3.646 | 28 |
| 16 | Se 21 | 0.0144 0.0139 −0.0000 | 0.78 | 4.020 | 28 |
| 17 | Se 21 | −0.0144 0.0139 0.0000 | 0.84 | 4.018 | 28 |
| 18 | Se 21 | −0.0010 0.0000 0.0200 | 0.48 | 2.916 | 28 |
| 19 | Se 23 | 0.0144 0.0139 −0.0000 | 0.82 | 3.579 | 27 |
| 20 | Se 23 | −0.0144 0.0139 0.0000 | 0.68 | 3.577 | 28 |
| 21 | Se 23 | −0.0010 0.0000 0.0200 | 1.33 | 5.621 | 28 |
| 22 | Ba 29 | 0.0144 0.0139 −0.0000 | 1.20 | 4.569 | 28 |
| 23 | Ba 29 | −0.0144 0.0139 0.0000 | 0.81 | 4.527 | 28 |
| 24 | Ba 29 | −0.0010 0.0000 0.0200 | 0.58 | 3.419 | 28 |
| 25 | Ba 31 | 0.0144 0.0139 −0.0000 | 0.81 | 4.478 | 28 |
| 26 | Ba 31 | −0.0144 0.0139 0.0000 | 1.00 | 4.469 | 28 |
| 27 | Ba 31 | −0.0010 0.0000 0.0200 | 1.17 | 4.562 | 5 |
| 28 | Ba 37 | 0.0144 0.0139 −0.0000 | 0.79 | 4.681 | 28 |
| 29 | Ba 37 | −0.0144 0.0139 0.0000 | 1.13 | 4.595 | 28 |
| 30 | Ba 37 | −0.0010 0.0000 0.0200 | 0.77 | 3.729 | 28 |
| 31 | Ba 41 | 0.0144 0.0139 −0.0000 | 0.95 | 4.798 | 28 |
| 32 | Ba 41 | −0.0144 0.0139 0.0000 | 0.79 | 4.826 | 28 |
| 33 | Ba 41 | −0.0010 0.0000 0.0200 | 0.79 | 3.336 | 27 |
| 34 | Ba 43 | 0.0144 0.0139 −0.0000 | 0.62 | 3.851 | 28 |
| 35 | Ba 43 | −0.0144 0.0139 0.0000 | 1.26 | 3.947 | 28 |
| 36 | Ba 43 | −0.0010 0.0000 0.0200 | 1.86 | 8.504 | 28 |
| 37 | N 1 | −0.0144 −0.0139 0.0000 | 0.96 | 4.682 | 28 |
| 38 | N 1 | 0.0144 −0.0139 −0.0000 | 1.35 | 5.644 | 28 |
| 39 | N 1 | 0.0010 0.0000 −0.0200 | 4.12 | 23.036 | 28 |
| 40 | N 3 | −0.0144 −0.0139 0.0000 | 3.27 | 14.115 | 28 |
| 41 | N 3 | 0.0144 −0.0139 −0.0000 | 1.04 | 4.484 | 28 |
| 42 | N 3 | 0.0010 0.0000 −0.0200 | 1.26 | 6.321 | 28 |
| 43 | V 9 | −0.0144 −0.0139 0.0000 | 4.13 | 21.082 | 28 |
| 44 | V 9 | 0.0144 −0.0139 −0.0000 | 3.72 | 21.355 | 28 |
| 45 | V 9 | 0.0010 0.0000 −0.0200 | 6.17 | 30.342 | 28 |
| 46 | Se 13 | −0.0144 −0.0139 0.0000 | 0.63 | 3.879 | 28 |
| 47 | Se 13 | 0.0144 −0.0139 −0.0000 | 0.91 | 3.896 | 28 |
| 48 | Se 13 | 0.0010 0.0000 −0.0200 | 0.67 | 3.430 | 28 |
| 49 | Se 15 | −0.0144 −0.0139 0.0000 | 0.90 | 5.687 | 28 |
| 50 | Se 15 | 0.0144 −0.0139 −0.0000 | 1.51 | 5.580 | 28 |
| 51 | Se 15 | 0.0010 0.0000 −0.0200 | 0.67 | 3.508 | 28 |
| 52 | Se 21 | −0.0144 −0.0139 0.0000 | 0.90 | 4.020 | 28 |
| 53 | Se 21 | 0.0144 −0.0139 −0.0000 | 0.84 | 4.016 | 29 |
| 54 | Se 21 | 0.0010 0.0000 −0.0200 | 0.76 | 2.945 | 28 |
| 55 | Se 23 | −0.0144 −0.0139 0.0000 | 0.68 | 3.588 | 27 |
| 56 | Se 23 | 0.0144 −0.0139 −0.0000 | 0.82 | 3.570 | 28 |
| 57 | Se 23 | 0.0010 0.0000 −0.0200 | 0.98 | 5.597 | 28 |
| 58 | Ba 29 | −0.0144 −0.0139 0.0000 | 0.69 | 4.510 | 28 |
| 59 | Ba 29 | 0.0144 −0.0139 −0.0000 | 1.07 | 4.529 | 28 |
| 60 | Ba 29 | 0.0010 0.0000 −0.0200 | 0.85 | 3.364 | 28 |
| 61 | Ba 31 | −0.0144 −0.0139 0.0000 | 1.05 | 4.443 | 28 |
| 62 | Ba 31 | 0.0144 −0.0139 −0.0000 | 0.86 | 4.487 | 28 |
| 63 | Ba 31 | 0.0010 0.0000 −0.0200 | 0.72 | 4.484 | 27 |
| 64 | Ba 37 | −0.0144 −0.0139 0.0000 | 1.14 | 4.625 | 28 |
| 65 | Ba 37 | 0.0144 −0.0139 −0.0000 | 0.79 | 4.695 | 28 |
| 66 | Ba 37 | 0.0010 0.0000 −0.0200 | 0.82 | 3.830 | 27 |
| 67 | Ba 41 | −0.0144 −0.0139 0.0000 | 1.05 | 4.830 | 28 |
| 68 | Ba 41 | 0.0144 −0.0139 −0.0000 | 1.21 | 4.794 | 28 |
| 69 | Ba 41 | 0.0010 0.0000 −0.0200 | 0.59 | 3.244 | 28 |
| 70 | Ba 43 | −0.0144 −0.0139 0.0000 | 1.01 | 3.933 | 27 |
| 71 | Ba 43 | 0.0144 −0.0139 −0.0000 | 0.37 | 3.870 | 28 |
| 72 | Ba 43 | 0.0010 0.0000 −0.0200 | 1.64 | 8.637 | 28 |

## The run that the report quotes

```
DAV:  22    -0.100119725088E+04   -0.22465E-04   -0.84820E-04  7080   0.984E-02    0.866E-02
DAV:  23    -0.100119719853E+04    0.52343E-04   -0.15462E-04  7128   0.706E-02    0.593E-02
DAV:  24    -0.100119717901E+04    0.19521E-04   -0.15473E-04  6768   0.649E-02    0.215E-02
DAV:  25    -0.100119718899E+04   -0.99807E-05   -0.49803E-05  6040   0.284E-02    0.142E-02
DAV:  26    -0.100119719588E+04   -0.68901E-05   -0.20690E-05  4904   0.301E-02    0.963E-03
DAV:  27    -0.100119719758E+04   -0.16948E-05   -0.56078E-06  3464   0.181E-02    0.661E-03
DAV:  28    -0.100119719628E+04    0.13014E-05   -0.33237E-06  3120   0.205E-02
   1 F= -.10011972E+04 E0= -.10011972E+04  d E =-.190958E-12  mag=     4.0001
```

```
  FREE ENERGIE OF THE ION-ELECTRON SYSTEM (eV)
  ---------------------------------------------------
  free  energy   TOTEN  =     -1001.19719628 eV

  energy  without entropy=    -1001.19719628  energy(sigma->0) =    -1001.19719628
 POSITION                                       TOTAL-FORCE (eV/Angst)
 -----------------------------------------------------------------------------------
      1.56426      2.97708      2.02882         0.152929     -0.018708      0.417814
      1.56426      9.39523      2.02882        -0.008843      0.006456     -0.019561
     -0.88575      7.92620     16.61549         0.012090      0.020252      0.002789
     -0.88575      1.50805     16.61549         0.007378     -0.005684      0.059630
      0.03702      4.71712      0.02587        -0.019777      0.050104      0.061156
      0.03702     11.13528      0.02587        -0.010384      0.018424      0.005577
      4.24405      6.18616     14.59462         0.008229      0.007412      0.026356
     -2.41300      6.18616     14.61254         0.007273      0.007011      0.025586
      0.88454      3.08566      0.46565        -0.160866      0.000090     -0.649100
      0.88556      9.50381      0.44567         0.017697     -0.025474     -0.004425
      4.92276      6.29474     16.17777        -0.005404     -0.001829      0.002047
     -1.73429      6.29474     16.19569        -0.003998     -0.047767      0.002019
      1.20526      6.27392     11.79527        -0.009458     -0.002161     -0.005250
     -5.45179      6.27392     11.81319        -0.009547     -0.003793     -0.005248
      1.64654      3.05394     15.04282        -0.039239      0.002902      0.029475
      1.64654      9.47209     15.04282        -0.023876      0.002842     -0.003572
      4.16177      6.26301      1.58062         0.020137     -0.001372      0.006979
     -2.49528      6.26301      1.59854         0.019535      0.007047      0.006974
     -2.05400      9.48299      4.84609         0.006695     -0.002885      0.001120
     -2.05400      3.06484      4.84609         0.011807     -0.003140      0.002485
      4.53271      6.27442      8.34604         0.001982      0.002021      0.005130
     -2.12434      6.27442      8.36396         0.001938      0.002224      0.005144
     -2.01256      9.49014     11.41881        -0.003914     -0.000150     -0.012276
     -2.01256      3.07199     11.41881        -0.005310     -0.000243     -0.013332
      1.27561      3.06534      8.27740        -0.001888      0.002100     -0.011592
      1.27561      9.48349      8.27740        -0.002076      0.002138     -0.009431
      1.16383      6.28107      5.22255         0.004831     -0.002905      0.008226
     -5.49322      6.28107      5.24047         0.004655      0.002456      0.007818
      4.49497      6.27479      5.07071        -0.013020     -0.003560      0.006498
     -2.16208      6.27479      5.08862        -0.012830     -0.004973      0.006332
     -2.06277      9.48349      8.20352         0.006484      0.001923     -0.008187
     -2.06277      3.06534      8.20352         0.006206      0.001928     -0.008381
      1.21404      6.27442      8.43783        -0.006382      0.002136      0.013385
     -5.44301      6.27442      8.45575        -0.006383      0.001735      0.013456
      1.31334      3.06571     11.55273         0.013469     -0.004277      0.001352
      1.31334      9.48387     11.55273         0.013221     -0.004280     -0.003960
      1.52523      6.26244     15.07070         0.010244     -0.006667      0.001408
     -5.13182      6.26244     15.08862         0.010638      0.006702      0.000751
     -2.37396      9.47151      1.57066         0.007976      0.000008     -0.013439
     -2.37396      3.05336      1.57066        -0.024468     -0.000012     -0.007000
      4.54934      6.28650     11.82993        -0.005348      0.009587     -0.002952
     -2.10771      6.28650     11.84785        -0.005429      0.009315     -0.002454
     -1.87890      9.58868     14.56763         0.017392     -0.009672     -0.007330
     -1.87890      3.17052     14.56763         0.058072     -0.011154      0.032984
      1.03017      6.37960      2.07373        -0.024814      0.008846      0.002299
     -5.62688      6.37960      2.09165        -0.025062     -0.034127      0.003277
      1.25897      3.07742      4.79351         0.001736      0.009928      0.025452
      1.25897      9.49557      4.79351         0.005705      0.009243      0.003973
 -----------------------------------------------------------------------------------
    total drift:                                0.000877     -0.000960     -0.000101
```

## Frequencies at the wave vectors that the supercell holds, in THz

(0.500, 0.500, 0.000): 1.55 1.55 1.68 1.68 1.86 1.86 1.93 1.93 2.04 2.04 2.19 2.19 2.24 2.24 2.30 2.30 2.36 2.36 2.38 2.38 2.62 2.62 2.86 2.86 3.04 3.04 3.18 3.18 3.23 3.23 3.27 3.27 3.33 3.33 3.42 3.42 3.57 3.57 3.67 3.67 3.82 3.82 3.85 3.85 4.11 4.11 4.26 4.26 4.30 4.30 4.38 4.38 4.52 4.52 4.88 4.88 6.40 6.40 7.26 7.26 7.39 7.39 8.47 8.47 11.18 11.18 13.02 13.02 16.57 16.57 24.09 24.09

Further known sources of error: the phonons' missing dipole–dipole term.
